# The study of a defect in HSE06 for Rb2Cu3Se2Br: Rb3Cu2SeBr3

Its self-consistent runs, the preliminary ones and those for corrections included. Energies and band edges depend on the cutoff and k-points, and different programs and functionals share no zero. A gap that is reported also takes in k-points off these meshes
| Program | Functional | Cutoff (eV) | Cell | Å³/atom | k-points | Energy (eV) | Band edges on its mesh (eV) | Pressure (GPa) | Largest force (eV/Å) |
| --- | --- | --- | --- | --- | --- | --- | --- | --- | --- |
| Our DFT code | r2scan+rvv10 | 500 | Rb4Cu6Se4Br2 | 23.832 | 11 | −80391.14422 | 8.3189 9.1993 | −0.052 | 0.0315 |
| Our DFT code | r2scan+rvv10 | 500 | Rb4Cu6Se4Br2 | 23.800 | 20 | −80391.15151 | 8.3321 9.2054 | −0.001 | 0.0075 |
| Our DFT code | r2scan+rvv10 | 500 | Rb4Cu6Se4Br2 | 23.800 | 54 | −80391.15179 | 8.3328 9.2053 | −0.001 | 0.0075 |
| Our DFT code | r2scan+rvv10 | 500 | Rb4Cu6Se4Br2 | 23.800 | 35 | −80391.15148 | 8.3330 9.2054 | −0.001 | 0.0075 |
| Our DFT code | r2scan (the frozen core as stored) | 500 | Rb4Cu6Se4Br2 | 23.800 | 11 | −80411.40855 | 8.3609 9.2742 | 0.957 | 0.0185 |
| Our DFT code | r2scan (the frozen core as stored) | 500 | Rb4Cu6Se4Br2 | 23.800 | 35 | −80411.41402 | 8.3603 9.2734 | 0.954 | 0.0198 |
| Our DFT code | r2scan (the frozen core as stored) | 500 | Rb4Cu6Se4Br2 | 23.800 | 35 | −80411.41402 | 8.3603 9.2734 |  |  |
| Our DFT code | hse06 (the frozen core as stored) | 500 | Rb4Cu6Se4Br2 | 23.800 | 11 | −80290.31373 | 7.8052 9.4220 |  |  |
| Our DFT code | r2scan (the frozen core as stored) | 500 | Rb4Cu6Se4Br2 | 23.800 | 20 | −80411.41406 | 8.3595 9.2734 | 0.954 | 0.0197 |
| VASP | r2scan | 330 | Rb4Cu6Se4Br2 | 23.800 | 20 | −218.02625 |  | 1.371 | 0.0325 |
| VASP | r2scan+rvv10 | 330 | Rb4Cu6Se4Br2 | 23.800 | 20 | −214.27303 |  | 0.550 | 0.0256 |
| Our DFT code | r2scan | 500 | Rb4Cu6Se4Br2 | 23.800 | 11 | −80411.40200 | 8.3636 9.2789 | 0.969 | 0.0177 |
| Our DFT code | r2scan | 500 | Rb4Cu6Se4Br2 | 23.800 | 35 | −80411.40747 | 8.3631 9.2781 | 0.966 | 0.0189 |
| Our DFT code | r2scan | 500 | Rb4Cu6Se4Br2 | 23.800 | 28 | −80411.40727 | 8.3633 9.2781 |  |  |

Its other runs
| Program | Run | Functional | Cutoff or basis | Atoms | k-mesh | Charge | Energy (eV) | Levels round the gap (eV) |
| --- | --- | --- | --- | --- | --- | --- | --- | --- |
| VASP | supercell | pbesol | 300 eV | 48 | one point |  | −181.15695 | 2.107 2.233 3.443 3.656 |
| VASP | supercell | pbesol | 300 eV | 47 | one point | -1 | −176.33803 | 1.991 2.114 3.343 3.556 |
| VASP | supercell | pbesol | 300 eV | 47 | one point | -1 | −176.22049 | 1.989 2.126 3.358 3.559 |
| VASP | supercell | pbesol | 300 eV | 47 | one point | +1 | −180.34113 | 1.571 1.686 1.870 3.226 |
| VASP | supercell | pbesol | 300 eV | 47 | one point | +1 | −180.33662 | 1.574 1.682 1.874 3.217 |
| VASP | supercell | pbesol | 300 eV | 47 | one point |  | −178.42355 | 1.820 1.976 3.311 3.469; 1.710 1.888 2.053 3.323 |
| VASP | supercell | pbesol | 300 eV | 47 | one point |  | −178.42690 | 1.810 1.964 3.304 3.462; 1.698 1.878 2.040 3.316 |
| VASP | supercell | r2scan+rvv10 | 330 eV | 48 | one point |  | −642.29050 | 2.039 2.156 3.656 3.873 |
| VASP | supercell | r2scan+rvv10 | 330 eV | 47 | one point | -1 | −624.46423 | 1.884 2.000 3.503 3.717 |
| VASP | supercell distorted for a carrier | pbesol | 300 eV | 47 | one point | -1 | −176.12223 | 2.127 2.278 3.454 3.644 |
| VASP | supercell distorted for a carrier | pbesol | 300 eV | 47 | one point | -1 | −176.06309 | 2.135 2.289 3.454 3.647 |
| VASP | supercell distorted for a carrier | pbesol | 300 eV | 47 | one point | -1 | −176.10731 | 2.122 2.279 3.456 3.633 |
| VASP | supercell distorted for a carrier | pbesol | 300 eV | 47 | one point | -1 | −176.26050 | 2.014 2.156 3.375 3.559 |
| VASP | supercell distorted for a carrier | pbesol | 300 eV | 47 | one point | -1 | −175.93408 | 2.107 2.260 3.442 3.622 |
| VASP | supercell | hse06 | 330 eV | 47 | one point | -1 | −181.28273 | 1.260 1.455 3.760 3.964 |
| VASP | supercell | hse06 | 330 eV | 48 | one point |  | −185.94060 | 1.414 1.608 3.910 4.121 |
| VASP | supercell | hse06 | 330 eV | 47 | one point |  | −182.95611 | 1.083 1.294 3.797 3.939; 1.041 1.309 1.792 3.806 |
